# The removal of an element for S248: BaZn3Au5

Its self-consistent runs, the preliminary ones and those for corrections included. Energies and band edges depend on the cutoff and k-points, and different programs and functionals share no zero
| Program | Functional | Cutoff (eV) | Cell | Å³/atom | k-points | Energy (eV) | Pressure (GPa) | Largest force (eV/Å) |
| --- | --- | --- | --- | --- | --- | --- | --- | --- |
| VASP | r2scan+rvv10 (spin) | 500 | Ba2Au10 | 22.945 | 14 | −553.36867 |  | 0.1339 |
| VASP | r2scan+rvv10 | 600 | Ba2Au10 | 22.406 | 42 | −553.55171 | 0.049 | 0.0134 |
| VASP | r2scan+rvv10 (spin) | 500 | Ba2Au10 | 30.264 | 10 | −548.14165 |  | 0.7942 |
| VASP | r2scan+rvv10 | 600 | Ba2Au10 | 22.565 | 13 | −552.71403 | 0.408 | 0.5794 |
| VASP | r2scan+rvv10 | 600 | Ba2Au10 | 23.147 | 19 | −553.30232 | −0.159 | 0.0987 |
| VASP | r2scan+rvv10 | 600 | Ba2Au10 | 23.014 | 18 | −553.30485 | −0.011 | 0.0163 |
| VASP | r2scan+rvv10 | 600 | Ba2Au10 | 23.004 | 46 | −553.30368 | −0.014 | 0.0118 |
| VASP | r2scan+rvv10 (spin) | 500 | Ba2Au10 | 22.406 | 50 | −553.50287 |  | 0.0484 |
| VASP | r2scan+rvv10 | 500 | Ba2Au10 | 22.406 | 50 | −553.50287 |  | 0.0478 |
| VASP | r2scan+rvv10 | 600 | Ba2Au10 | 22.406 | 86 | −553.54426 | 0.082 | 0.0367 |
| VASP | r2scan+rvv10 (spin) | 500 | Ba2Au10 | 23.004 | 50 | −553.26828 |  | 0.0329 |
| VASP | r2scan+rvv10 | 500 | Ba2Au10 | 23.004 | 50 | −553.26827 |  | 0.0339 |
| VASP | r2scan+rvv10 | 600 | Ba2Au10 | 23.004 | 99 | −553.30569 | 0.080 | 0.0400 |
| VASP | r2scan+rvv10 (spin) | 500 | Ba2Au17 | 20.659 | 6 | −900.23202 |  | 0.2610 |
| VASP | r2scan+rvv10 | 600 | Ba2Au17 | 20.100 | 6 | −900.46203 | 0.092 | 0.0094 |
| VASP | r2scan+rvv10 (spin) | 500 | Ba2Au17 | 20.100 | 14 | −900.58377 |  | 0.1220 |
| VASP | r2scan+rvv10 | 500 | Ba2Au17 | 20.100 | 14 | −900.58376 |  | 0.1206 |
| VASP | r2scan+rvv10 | 600 | Ba2Au17 | 20.100 | 19 | −900.66524 | −0.000 | 0.0974 |
| VASP | r2scan+rvv10 (spin) | 500 | Ba1Au2 | 28.339 | 12 | −128.50040 |  | 0.0000 |
| VASP | r2scan+rvv10 | 600 | Ba1Au2 | 27.586 | 15 | −128.54705 | −0.023 | 0.0000 |
| VASP | r2scan+rvv10 (spin) | 500 | Ba1Au2 | 27.586 | 40 | −128.56186 |  | 0.0000 |
| VASP | r2scan+rvv10 | 500 | Ba1Au2 | 27.586 | 40 | −128.56186 |  | 0.0000 |
| VASP | r2scan+rvv10 | 600 | Ba1Au2 | 27.586 | 112 | −128.55565 | −0.060 | 0.0000 |
| VASP | r2scan+rvv10 (spin) | 500 | Ba4Au20 | 24.383 | 7 | −1107.18810 |  | 0.1288 |
| VASP | r2scan+rvv10 | 600 | Ba4Au20 | 23.094 | 10 | −1107.74411 | 0.036 | 0.0350 |
| VASP | r2scan+rvv10 (spin) | 500 | Ba2Au10 | 23.004 | 13 | −553.24089 |  | 0.0711 |
| VASP | r2scan+rvv10 | 600 | Ba2Au10 | 22.960 | 18 | −553.39072 | −0.001 | 0.0206 |
| VASP | r2scan+rvv10 | 600 | Ba2Au10 | 23.004 | 99 | −553.30568 | 0.031 | 0.0346 |
| VASP | r2scan+rvv10 (spin) | 500 | Ba1Au5 | 22.369 | 12 | −277.19174 |  | 0.0000 |
| VASP | r2scan+rvv10 | 600 | Ba1Au5 | 21.935 | 12 | −277.13868 | −0.025 | 0.0000 |
| VASP | r2scan+rvv10 (spin) | 500 | Ba1Au5 | 21.935 | 28 | −277.26951 |  | 0.0000 |
| VASP | r2scan+rvv10 | 500 | Ba1Au5 | 21.935 | 28 | −277.26951 |  | 0.0000 |
| VASP | r2scan+rvv10 | 600 | Ba1Au5 | 21.935 | 40 | −277.28223 | −0.269 | 0.0000 |
